# The search for the structures of Eu3LuMg (part 2 of 2)

Eu3LuMg is treated as an alloy, with no charges. A search relaxed 36370 starts, in cells of up to 60 atoms, and found 3680 distinct states, numbered from the lowest. These energies come from a learned interatomic potential, not from DFT, and are for static structures at zero pressure. They are in meV per atom above the lowest state. A structure is given by its space group, its conventional cell in Å and degrees, and one atom of each site, with its Wyckoff position and fractional coordinates. Wave vectors and meshes refer to the primitive cell that was calculated, which isn't always the one printed. An atom's neighbours are those within 1.2 times the distance of its nearest, with each distance scaled by the two atoms' covalent radii, and any within the sum of those radii.

## The low-lying structures

S34, with 30 atoms in the cell that was calculated:
Ama2; a 5.617, b 5.776, c 67.958, α 90.0, β 90.0, γ 90.0
Eu 4b 0.750 0.271 0.240
Eu 4b 0.250 0.227 0.102
Eu 4b 0.250 0.250 0.022
Eu 4b 0.750 0.750 0.481
Eu 4b 0.750 0.254 0.063
Eu 4b 0.250 0.750 0.381
Eu 4b 0.250 0.750 0.440
Eu 4b 0.250 0.743 0.299
Eu 4b 0.750 0.751 0.340
Lu 4b 0.750 0.312 0.186
Lu 4b 0.750 0.306 0.135
Lu 4b 0.250 0.187 0.159
Mg 4b 0.250 0.196 0.209
Mg 4b 0.750 0.750 0.410
Mg 4b 0.750 0.770 0.270
Eu has 12 to 14 neighbours at 3.43–4.22 Å; Lu has 11 or 12 neighbours at 3.26–3.85 Å; Mg has 8 or 9 neighbours at 3.26–3.73 Å (uncounted ones from 3.61, among them Mg).
Volume 36.75 Å³/atom. Energy +4.7 meV/atom.

S35, with 30 atoms in the cell that was calculated:
Cm; a 72.386, b 3.863, c 7.885, α 90.0, β 93.5, γ 90.0
Eu 2a 0.684 0.000 0.355
Eu 2a 0.524 0.000 0.264
Eu 2a 0.564 0.500 0.037
Eu 2a 0.984 0.000 0.491
Eu 2a 0.644 0.500 0.082
Eu 2a 0.943 0.500 0.222
Eu 2a 0.604 0.000 0.310
Eu 2a 0.783 0.500 0.158
Eu 2a 0.743 0.000 0.387
Eu 2a 0.684 0.000 0.855
Eu 2a 0.524 0.000 0.765
Eu 2a 0.564 0.500 0.537
Eu 2a 0.984 0.000 0.993
Eu 2a 0.644 0.500 0.583
Eu 2a 0.944 0.500 0.717
Eu 2a 0.604 0.000 0.810
Eu 2a 0.782 0.500 0.664
Eu 2a 0.742 0.000 0.889
Lu 2a 0.893 0.500 0.177
Lu 2a 0.833 0.500 0.204
Lu 2a 0.865 0.000 0.410
Lu 2a 0.887 0.500 0.717
Lu 2a 0.839 0.500 0.664
Lu 2a 0.861 0.000 0.970
Mg 2a 0.713 0.500 0.125
Mg 2a 0.912 0.000 0.471
Mg 2a 0.811 0.000 0.442
Mg 2a 0.713 0.500 0.619
Mg 2a 0.915 0.000 0.938
Mg 2a 0.814 0.000 0.910
Eu has 12 or 13 neighbours at 3.42–4.22 Å; Lu has 12 or 13 neighbours at 3.19–4.11 Å (uncounted ones from 3.93); Mg has 8 or 9 neighbours at 3.19–3.64 Å (uncounted ones from 3.68, among them Mg).
Volume 36.67 Å³/atom. Energy +4.7 meV/atom.

S36, with 60 atoms in the cell that was calculated:
P1; a 7.915, b 7.958, c 35.122, α 93.2, β 93.2, γ 91.2
Eu 0.015 0.981 0.059
Eu 0.785 0.252 0.140
Eu 0.242 0.214 0.978
Eu 0.826 0.292 0.302
Eu 0.096 0.064 0.383
Eu 0.055 0.022 0.221
Eu 0.127 0.102 0.544
Eu 0.865 0.334 0.466
Eu 0.208 0.191 0.861
Eu 0.014 0.482 0.059
Eu 0.785 0.752 0.140
Eu 0.247 0.708 0.978
Eu 0.826 0.792 0.302
Eu 0.096 0.561 0.383
Eu 0.055 0.522 0.221
Eu 0.145 0.604 0.544
Eu 0.867 0.832 0.463
Eu 0.223 0.673 0.861
Eu 0.514 0.982 0.059
Eu 0.285 0.252 0.140
Eu 0.747 0.208 0.978
Eu 0.325 0.292 0.302
Eu 0.596 0.064 0.383
Eu 0.555 0.022 0.221
Eu 0.642 0.085 0.544
Eu 0.368 0.333 0.466
Eu 0.723 0.172 0.861
Eu 0.515 0.481 0.059
Eu 0.285 0.752 0.140
Eu 0.742 0.714 0.978
Eu 0.326 0.792 0.302
Eu 0.596 0.561 0.383
Eu 0.555 0.522 0.221
Eu 0.630 0.621 0.544
Eu 0.365 0.834 0.463
Eu 0.707 0.692 0.861
Lu 0.876 0.386 0.604
Lu 0.140 0.152 0.654
Lu 0.166 0.178 0.754
Lu 0.891 0.415 0.702
Lu 0.187 0.609 0.654
Lu 0.211 0.632 0.754
Lu 0.426 0.349 0.604
Lu 0.690 0.093 0.654
Lu 0.713 0.123 0.754
Lu 0.460 0.370 0.702
Lu 0.637 0.667 0.654
Lu 0.664 0.688 0.754
Mg 0.972 0.453 0.919
Mg 0.925 0.436 0.800
Mg 0.926 0.845 0.606
Mg 0.955 0.867 0.704
Mg 0.988 0.940 0.919
Mg 0.973 0.896 0.802
Mg 0.488 0.440 0.919
Mg 0.475 0.398 0.800
Mg 0.377 0.892 0.606
Mg 0.397 0.919 0.704
Mg 0.471 0.953 0.919
Mg 0.428 0.938 0.802
Eu has 11 to 14 neighbours at 3.39–4.14 Å (uncounted ones from 3.68); Lu has 10 to 12 neighbours at 3.22–3.86 Å (uncounted ones from 3.62); Mg has 8 or 9 neighbours at 3.22–3.68 Å (uncounted ones from 3.40, among them Mg).
Volume 36.75 Å³/atom. Energy +4.7 meV/atom.

S37, with 15 atoms in the cell that was calculated:
I4mm; a 3.920, b 3.920, c 71.733, α 90.0, β 90.0, γ 90.0
Eu 2a 0.000 0.000 0.963
Eu 2a 0.500 0.500 0.762
Eu 2a 0.000 0.000 0.722
Eu 2a 0.500 0.500 0.842
Eu 2a 0.000 0.000 0.883
Eu 2a 0.000 0.000 0.802
Eu 2a 0.000 0.000 0.503
Eu 2a 0.500 0.500 0.923
Eu 2a 0.000 0.000 0.664
Lu 2a 0.000 0.000 0.557
Lu 2a 0.000 0.000 0.610
Lu 2a 0.500 0.500 0.583
Mg 2a 0.500 0.500 0.533
Mg 2a 0.500 0.500 0.693
Mg 2a 0.500 0.500 0.634
Eu has 12 to 14 neighbours at 3.47–4.17 Å; Lu has 12 or 14 neighbours at 3.24–3.92 Å (uncounted ones from 3.59); Mg has 8 or 9 neighbours at 3.24–3.61 Å.
Volume 36.74 Å³/atom. Energy +4.7 meV/atom.

S38, with 30 atoms in the cell that was calculated:
Cm; a 5.544, b 5.544, c 71.712, α 90.0, β 90.0, γ 90.0
Eu 2a 0.170 0.000 0.514
Eu 2a 0.672 0.000 0.313
Eu 2a 0.171 0.000 0.353
Eu 2a 0.173 0.000 0.273
Eu 2a 0.669 0.000 0.474
Eu 2a 0.672 0.000 0.232
Eu 2a 0.169 0.000 0.434
Eu 2a 0.672 0.000 0.072
Eu 2a 0.670 0.000 0.393
Eu 2a 0.672 0.000 0.014
Eu 2a 0.170 0.000 0.835
Eu 2a 0.670 0.000 0.876
Eu 2a 0.670 0.000 0.795
Eu 2a 0.672 0.000 0.956
Eu 2a 0.170 0.000 0.755
Eu 2a 0.171 0.000 0.916
Eu 2a 0.169 0.000 0.595
Eu 2a 0.670 0.000 0.554
Lu 2a 0.673 0.000 0.179
Lu 2a 0.672 0.000 0.125
Lu 2a 0.172 0.000 0.152
Lu 2a 0.170 0.000 0.701
Lu 2a 0.169 0.000 0.648
Lu 2a 0.670 0.000 0.675
Mg 2a 0.172 0.000 0.043
Mg 2a 0.172 0.000 0.202
Mg 2a 0.172 0.000 0.102
Mg 2a 0.172 0.000 0.985
Mg 2a 0.670 0.000 0.725
Mg 2a 0.669 0.000 0.625
Eu has 12 to 14 neighbours at 3.45–4.16 Å; Lu has 12 or 14 neighbours at 3.24–3.92 Å (uncounted ones from 3.59); Mg has 8 or 9 neighbours at 3.24–3.61 Å.
Volume 36.74 Å³/atom. Energy +4.7 meV/atom.

S39, with 60 atoms in the cell that was calculated:
Cm; a 11.476, b 11.117, c 34.867, α 90.0, β 94.7, γ 90.0
Eu 2a 0.769 0.500 0.074
Eu 2a 0.929 0.500 0.714
Eu 2a 0.699 0.500 0.795
Eu 2a 0.660 0.500 0.634
Eu 2a 0.739 0.500 0.957
Eu 2a 0.895 0.500 0.552
Eu 2a 0.969 0.500 0.876
Eu 2a 0.817 0.500 0.236
Eu 2a 0.040 0.500 0.155
Eu 4b 0.018 0.750 0.074
Eu 4b 0.179 0.251 0.714
Eu 4b 0.949 0.750 0.795
Eu 4b 0.907 0.750 0.633
Eu 4b 0.989 0.750 0.957
Eu 4b 0.130 0.244 0.553
Eu 4b 0.219 0.250 0.876
Eu 4b 0.051 0.751 0.236
Eu 4b 0.788 0.750 0.155
Eu 2a 0.269 0.500 0.074
Eu 2a 0.428 0.500 0.714
Eu 2a 0.199 0.500 0.795
Eu 2a 0.159 0.500 0.631
Eu 2a 0.239 0.500 0.957
Eu 2a 0.402 0.500 0.553
Eu 2a 0.469 0.500 0.876
Eu 2a 0.317 0.500 0.236
Eu 2a 0.540 0.500 0.155
Lu 2a 0.888 0.500 0.444
Lu 2a 0.861 0.500 0.343
Lu 4b 0.078 0.751 0.444
Lu 4b 0.053 0.751 0.343
Lu 4b 0.813 0.755 0.394
Lu 2a 0.152 0.500 0.493
Lu 2a 0.396 0.500 0.444
Lu 2a 0.368 0.500 0.343
Lu 2a 0.129 0.500 0.394
Mg 2a 0.005 0.500 0.016
Mg 2a 0.651 0.500 0.490
Mg 2a 0.628 0.500 0.393
Mg 2a 0.099 0.500 0.297
Mg 4b 0.754 0.750 0.016
Mg 4b 0.846 0.753 0.491
Mg 4b 0.798 0.751 0.297
Mg 2a 0.504 0.500 0.016
Mg 2a 0.600 0.500 0.297
Eu has 10 to 13 neighbours at 3.39–4.22 Å (uncounted ones from 3.76); Lu has 9 to 12 neighbours at 3.22–3.81 Å (uncounted ones from 3.54); Mg has 8 to 12 neighbours at 3.22–3.76 Å (uncounted ones from 3.36).
Volume 36.94 Å³/atom. Energy +4.8 meV/atom.

S40, with 30 atoms in the cell that was calculated:
P1; a 3.862, b 7.883, c 36.233, α 92.7, β 93.1, γ 90.0
Eu 0.518 0.610 0.042
Eu 0.197 0.438 0.398
Eu 0.657 0.170 0.318
Eu 0.737 0.204 0.478
Eu 0.576 0.135 0.157
Eu 0.278 0.976 0.560
Eu 0.116 0.403 0.238
Eu 0.438 0.072 0.881
Eu 0.978 0.342 0.961
Eu 0.518 0.111 0.042
Eu 0.197 0.937 0.398
Eu 0.656 0.670 0.318
Eu 0.738 0.706 0.479
Eu 0.576 0.636 0.158
Eu 0.277 0.469 0.558
Eu 0.116 0.903 0.238
Eu 0.439 0.579 0.882
Eu 0.979 0.844 0.962
Lu 0.329 0.980 0.661
Lu 0.388 0.067 0.780
Lu 0.856 0.242 0.716
Lu 0.334 0.526 0.672
Lu 0.383 0.521 0.769
Lu 0.861 0.806 0.724
Mg 0.047 0.374 0.100
Mg 0.810 0.256 0.622
Mg 0.910 0.327 0.824
Mg 0.047 0.872 0.100
Mg 0.807 0.720 0.616
Mg 0.907 0.792 0.818
Eu has 12 or 13 neighbours at 3.42–4.19 Å; Lu has 12 or 13 neighbours at 3.19–4.11 Å (uncounted ones from 3.93); Mg has 8 or 9 neighbours at 3.19–3.64 Å (uncounted ones from 3.68, among them Mg).
Volume 36.67 Å³/atom. Energy +4.9 meV/atom.

S41, with 10 atoms in the cell that was calculated:
P4mm; a 3.870, b 3.870, c 24.387, α 90.0, β 90.0, γ 90.0
Eu 1a 0.000 0.000 0.749
Eu 1b 0.500 0.500 0.869
Eu 1a 0.000 0.000 0.989
Eu 1b 0.500 0.500 0.109
Eu 1a 0.000 0.000 0.229
Eu 1b 0.500 0.500 0.350
Lu 1a 0.000 0.000 0.591
Lu 1b 0.500 0.500 0.508
Mg 1b 0.500 0.500 0.660
Mg 1a 0.000 0.000 0.440
Eu has 12 or 13 neighbours at 3.50–4.02 Å; Lu has 13 neighbours at 3.21–3.87 Å (uncounted ones from 3.70); Mg has 9 neighbours at 3.21–3.70 Å.
Volume 36.52 Å³/atom. Energy +4.9 meV/atom.

S42, with 30 atoms in the cell that was calculated:
P1; a 3.876, b 3.876, c 73.021, α 90.0, β 90.0, γ 90.0
Eu 0.418 0.428 0.002
Eu 0.416 0.425 0.441
Eu 0.920 0.931 0.721
Eu 0.419 0.430 0.601
Eu 0.420 0.430 0.761
Eu 0.917 0.925 0.481
Eu 0.919 0.930 0.801
Eu 0.418 0.427 0.521
Eu 0.919 0.927 0.962
Eu 0.919 0.929 0.561
Eu 0.920 0.931 0.641
Eu 0.917 0.928 0.042
Eu 0.421 0.431 0.681
Eu 0.416 0.428 0.140
Eu 0.915 0.927 0.179
Eu 0.417 0.428 0.082
Eu 0.415 0.426 0.220
Eu 0.915 0.924 0.401
Lu 0.919 0.928 0.855
Lu 0.919 0.927 0.909
Lu 0.419 0.428 0.882
Lu 0.414 0.425 0.272
Lu 0.914 0.925 0.300
Lu 0.914 0.925 0.349
Mg 0.419 0.429 0.831
Mg 0.419 0.427 0.932
Mg 0.915 0.925 0.249
Mg 0.917 0.928 0.111
Mg 0.414 0.425 0.324
Mg 0.414 0.424 0.372
Eu has 12 or 13 neighbours at 3.46–4.23 Å; Lu has 12 to 14 neighbours at 3.20–3.94 Å (uncounted ones from 3.67); Mg has 8 or 9 neighbours at 3.20–3.80 Å (uncounted ones from 3.50, among them Mg).
Volume 36.56 Å³/atom. Energy +5.0 meV/atom.

S43, with 30 atoms in the cell that was calculated:
P4mm; a 3.875, b 3.875, c 73.033, α 90.0, β 90.0, γ 90.0
Eu 1b 0.500 0.500 0.981
Eu 1a 0.000 0.000 0.461
Eu 1a 0.000 0.000 0.701
Eu 1a 0.000 0.000 0.621
Eu 1b 0.500 0.500 0.741
Eu 1b 0.500 0.500 0.501
Eu 1a 0.000 0.000 0.781
Eu 1a 0.000 0.000 0.541
Eu 1a 0.000 0.000 0.941
Eu 1b 0.500 0.500 0.581
Eu 1b 0.500 0.500 0.661
Eu 1a 0.000 0.000 0.021
Eu 1a 0.000 0.000 0.159
Eu 1b 0.500 0.500 0.119
Eu 1b 0.500 0.500 0.199
Eu 1b 0.500 0.500 0.061
Eu 1a 0.000 0.000 0.239
Eu 1b 0.500 0.500 0.421
Lu 1a 0.000 0.000 0.834
Lu 1a 0.000 0.000 0.888
Lu 1b 0.500 0.500 0.861
Lu 1a 0.000 0.000 0.292
Lu 1b 0.500 0.500 0.320
Lu 1b 0.500 0.500 0.368
Mg 1b 0.500 0.500 0.811
Mg 1b 0.500 0.500 0.911
Mg 1b 0.500 0.500 0.269
Mg 1a 0.000 0.000 0.090
Mg 1a 0.000 0.000 0.344
Mg 1a 0.000 0.000 0.392
Eu has 12 or 13 neighbours at 3.46–4.23 Å; Lu has 12 to 14 neighbours at 3.20–3.94 Å (uncounted ones from 3.67); Mg has 8 or 9 neighbours at 3.20–3.81 Å (uncounted ones from 3.50, among them Mg).
Volume 36.56 Å³/atom. Energy +5.1 meV/atom.

S44, with 30 atoms in the cell that was calculated:
Cm; a 71.525, b 3.880, c 7.912, α 90.0, β 93.2, γ 90.0
Eu 2a 0.529 0.500 0.982
Eu 2a 0.570 0.000 0.252
Eu 2a 0.989 0.500 0.212
Eu 2a 0.651 0.000 0.292
Eu 2a 0.691 0.500 0.063
Eu 2a 0.610 0.500 0.022
Eu 2a 0.771 0.500 0.099
Eu 2a 0.732 0.000 0.333
Eu 2a 0.931 0.500 0.183
Eu 2a 0.529 0.500 0.482
Eu 2a 0.570 0.000 0.752
Eu 2a 0.989 0.500 0.712
Eu 2a 0.651 0.000 0.792
Eu 2a 0.691 0.500 0.562
Eu 2a 0.610 0.500 0.522
Eu 2a 0.771 0.500 0.606
Eu 2a 0.731 0.000 0.832
Eu 2a 0.931 0.500 0.683
Lu 2a 0.803 0.000 0.368
Lu 2a 0.827 0.500 0.103
Lu 2a 0.877 0.500 0.158
Lu 2a 0.850 0.000 0.392
Lu 2a 0.827 0.500 0.658
Lu 2a 0.877 0.500 0.654
Mg 2a 0.960 0.000 0.447
Mg 2a 0.901 0.000 0.418
Mg 2a 0.801 0.000 0.867
Mg 2a 0.854 0.000 0.894
Mg 2a 0.960 0.000 0.947
Mg 2a 0.901 0.000 0.918
Eu has 12 to 14 neighbours at 3.46–4.17 Å; Lu has 11 to 14 neighbours at 3.23–3.99 Å (uncounted ones from 3.64); Mg has 8 or 9 neighbours at 3.23–3.64 Å (uncounted ones from 3.39, among them Mg).
Volume 36.54 Å³/atom. Energy +5.1 meV/atom.

S45, with 45 atoms in the cell that was calculated:
Cm; a 71.925, b 3.873, c 11.793, α 90.0, β 93.3, γ 90.0
Eu 2a 0.195 0.500 0.096
Eu 2a 0.034 0.500 0.039
Eu 2a 0.075 0.000 0.220
Eu 2a 0.494 0.500 0.858
Eu 2a 0.155 0.000 0.249
Eu 2a 0.453 0.000 0.010
Eu 2a 0.115 0.500 0.068
Eu 2a 0.296 0.000 0.965
Eu 2a 0.253 0.500 0.789
Eu 2a 0.196 0.500 0.762
Eu 2a 0.034 0.500 0.706
Eu 2a 0.075 0.000 0.887
Eu 2a 0.494 0.500 0.525
Eu 2a 0.155 0.000 0.914
Eu 2a 0.453 0.000 0.678
Eu 2a 0.115 0.500 0.734
Eu 2a 0.290 0.000 0.633
Eu 2a 0.254 0.500 0.444
Eu 2a 0.196 0.500 0.429
Eu 2a 0.034 0.500 0.372
Eu 2a 0.075 0.000 0.553
Eu 2a 0.494 0.500 0.190
Eu 2a 0.156 0.000 0.581
Eu 2a 0.454 0.000 0.343
Eu 2a 0.115 0.500 0.401
Eu 2a 0.294 0.000 0.291
Eu 2a 0.255 0.500 0.115
Lu 2a 0.400 0.000 0.002
Lu 2a 0.349 0.000 0.994
Lu 2a 0.373 0.500 0.817
Lu 2a 0.326 0.500 0.786
Lu 2a 0.401 0.000 0.653
Lu 2a 0.353 0.000 0.618
Lu 2a 0.323 0.500 0.485
Lu 2a 0.401 0.000 0.321
Lu 2a 0.350 0.000 0.317
Mg 2a 0.224 0.000 0.945
Mg 2a 0.423 0.500 0.838
Mg 2a 0.226 0.000 0.605
Mg 2a 0.425 0.500 0.494
Mg 2a 0.377 0.500 0.472
Mg 2a 0.225 0.000 0.267
Mg 2a 0.425 0.500 0.169
Mg 2a 0.375 0.500 0.159
Mg 2a 0.325 0.500 0.148
Eu has 12 or 13 neighbours at 3.44–4.28 Å; Lu has 11 to 14 neighbours at 3.17–4.13 Å (uncounted ones from 3.53); Mg has 8 or 9 neighbours at 3.17–3.55 Å (uncounted ones from 3.41, among them Mg).
Volume 36.45 Å³/atom. Energy +5.2 meV/atom.

S46, with 30 atoms in the cell that was calculated:
P1; a 3.923, b 3.923, c 71.642, α 90.0, β 90.0, γ 90.0
Eu 0.166 0.324 0.507
Eu 0.664 0.821 0.306
Eu 0.165 0.321 0.346
Eu 0.164 0.321 0.266
Eu 0.666 0.823 0.467
Eu 0.664 0.821 0.225
Eu 0.165 0.321 0.427
Eu 0.663 0.819 0.065
Eu 0.665 0.821 0.386
Eu 0.663 0.818 0.007
Eu 0.664 0.821 0.846
Eu 0.163 0.319 0.886
Eu 0.165 0.323 0.806
Eu 0.163 0.318 0.967
Eu 0.666 0.826 0.766
Eu 0.663 0.817 0.927
Eu 0.667 0.826 0.605
Eu 0.167 0.326 0.565
Lu 0.664 0.821 0.172
Lu 0.664 0.820 0.119
Lu 0.164 0.320 0.145
Lu 0.667 0.826 0.712
Lu 0.667 0.826 0.659
Lu 0.167 0.326 0.685
Mg 0.163 0.318 0.036
Mg 0.164 0.321 0.195
Mg 0.164 0.320 0.095
Mg 0.667 0.825 0.536
Mg 0.166 0.326 0.735
Mg 0.167 0.326 0.635
Eu has 12 to 14 neighbours at 3.46–4.17 Å; Lu has 12 or 14 neighbours at 3.24–3.92 Å (uncounted ones from 3.58); Mg has 8 or 9 neighbours at 3.24–3.60 Å.
Volume 36.76 Å³/atom. Energy +5.4 meV/atom.

S47, with 30 atoms in the cell that was calculated:
P1; a 3.923, b 3.923, c 71.640, α 90.0, β 90.0, γ 90.0
Eu 0.368 0.505 0.478
Eu 0.369 0.504 0.697
Eu 0.368 0.504 0.639
Eu 0.869 0.004 0.737
Eu 0.868 0.004 0.519
Eu 0.370 0.504 0.778
Eu 0.368 0.505 0.559
Eu 0.370 0.503 0.938
Eu 0.868 0.004 0.599
Eu 0.370 0.503 0.996
Eu 0.370 0.503 0.157
Eu 0.871 0.003 0.117
Eu 0.869 0.003 0.197
Eu 0.870 0.003 0.036
Eu 0.368 0.504 0.238
Eu 0.370 0.503 0.077
Eu 0.365 0.505 0.398
Eu 0.866 0.005 0.438
Lu 0.371 0.504 0.831
Lu 0.371 0.504 0.884
Lu 0.871 0.004 0.858
Lu 0.366 0.504 0.291
Lu 0.366 0.505 0.344
Lu 0.866 0.005 0.318
Mg 0.870 0.003 0.967
Mg 0.870 0.004 0.808
Mg 0.870 0.003 0.908
Mg 0.869 0.004 0.668
Mg 0.867 0.004 0.268
Mg 0.865 0.005 0.368
Eu has 12 to 14 neighbours at 3.46–4.17 Å; Lu has 12 or 14 neighbours at 3.24–3.92 Å (uncounted ones from 3.59); Mg has 8 or 9 neighbours at 3.24–3.61 Å.
Volume 36.75 Å³/atom. Energy +5.5 meV/atom.

S48, with 60 atoms in the cell that was calculated:
P1; a 7.928, b 7.969, c 35.033, α 93.2, β 93.2, γ 91.2
Eu 0.843 0.351 0.371
Eu 0.762 0.272 0.046
Eu 0.032 0.040 0.128
Eu 0.992 0.499 0.964
Eu 0.073 0.081 0.290
Eu 0.228 0.211 0.886
Eu 0.802 0.311 0.209
Eu 0.149 0.143 0.569
Eu 0.873 0.379 0.488
Eu 0.843 0.852 0.371
Eu 0.761 0.769 0.046
Eu 0.032 0.540 0.128
Eu 0.991 0.001 0.967
Eu 0.073 0.581 0.290
Eu 0.215 0.749 0.886
Eu 0.802 0.811 0.209
Eu 0.136 0.659 0.569
Eu 0.870 0.882 0.488
Eu 0.342 0.352 0.371
Eu 0.262 0.272 0.047
Eu 0.532 0.040 0.128
Eu 0.489 0.500 0.964
Eu 0.573 0.081 0.290
Eu 0.712 0.229 0.886
Eu 0.302 0.311 0.209
Eu 0.636 0.158 0.569
Eu 0.371 0.381 0.488
Eu 0.343 0.851 0.371
Eu 0.261 0.769 0.047
Eu 0.532 0.540 0.128
Eu 0.492 0.999 0.967
Eu 0.573 0.581 0.290
Eu 0.731 0.731 0.885
Eu 0.302 0.811 0.209
Eu 0.649 0.643 0.569
Eu 0.373 0.879 0.488
Lu 0.982 0.446 0.826
Lu 0.221 0.165 0.776
Lu 0.194 0.145 0.676
Lu 0.967 0.417 0.727
Lu 0.166 0.739 0.776
Lu 0.144 0.710 0.676
Lu 0.431 0.484 0.826
Lu 0.670 0.225 0.776
Lu 0.646 0.201 0.676
Lu 0.397 0.463 0.727
Lu 0.718 0.680 0.776
Lu 0.692 0.654 0.676
Mg 0.108 0.115 0.430
Mg 0.932 0.397 0.630
Mg 0.106 0.617 0.430
Mg 0.931 0.988 0.823
Mg 0.902 0.967 0.725
Mg 0.884 0.937 0.629
Mg 0.606 0.117 0.430
Mg 0.383 0.435 0.630
Mg 0.609 0.615 0.430
Mg 0.481 0.941 0.824
Mg 0.461 0.913 0.725
Mg 0.430 0.895 0.629
Eu has 11 to 13 neighbours at 3.39–4.12 Å (uncounted ones from 3.69); Lu has 10 to 12 neighbours at 3.22–3.86 Å (uncounted ones from 3.62); Mg has 8 to 10 neighbours at 3.22–3.69 Å (uncounted ones from 3.37).
Volume 36.76 Å³/atom. Energy +5.8 meV/atom.

S49, with 45 atoms in the cell that was calculated:
Cm; a 72.217, b 3.894, c 11.756, α 90.0, β 93.2, γ 90.0
Eu 2a 0.806 0.500 0.902
Eu 2a 0.966 0.500 0.957
Eu 2a 0.926 0.000 0.776
Eu 2a 0.507 0.500 0.136
Eu 2a 0.846 0.000 0.749
Eu 2a 0.548 0.000 0.984
Eu 2a 0.886 0.500 0.930
Eu 2a 0.707 0.000 0.036
Eu 2a 0.748 0.500 0.215
Eu 2a 0.806 0.500 0.236
Eu 2a 0.967 0.500 0.290
Eu 2a 0.926 0.000 0.110
Eu 2a 0.507 0.500 0.470
Eu 2a 0.846 0.000 0.083
Eu 2a 0.547 0.000 0.314
Eu 2a 0.886 0.500 0.263
Eu 2a 0.708 0.000 0.366
Eu 2a 0.748 0.500 0.550
Eu 2a 0.806 0.500 0.569
Eu 2a 0.967 0.500 0.624
Eu 2a 0.926 0.000 0.443
Eu 2a 0.507 0.500 0.805
Eu 2a 0.846 0.000 0.416
Eu 2a 0.547 0.000 0.655
Eu 2a 0.886 0.500 0.596
Eu 2a 0.708 0.000 0.706
Eu 2a 0.748 0.500 0.884
Lu 2a 0.603 0.000 0.997
Lu 2a 0.652 0.000 0.023
Lu 2a 0.627 0.500 0.197
Lu 2a 0.599 0.000 0.345
Lu 2a 0.656 0.000 0.358
Lu 2a 0.627 0.500 0.510
Lu 2a 0.599 0.000 0.663
Lu 2a 0.656 0.000 0.675
Lu 2a 0.628 0.500 0.823
Mg 2a 0.777 0.000 0.059
Mg 2a 0.578 0.500 0.156
Mg 2a 0.677 0.500 0.190
Mg 2a 0.777 0.000 0.393
Mg 2a 0.575 0.500 0.497
Mg 2a 0.680 0.500 0.523
Mg 2a 0.777 0.000 0.726
Mg 2a 0.578 0.500 0.830
Mg 2a 0.677 0.500 0.864
Eu has 12 or 13 neighbours at 3.45–4.19 Å; Lu has 12 or 13 neighbours at 3.19–4.00 Å (uncounted ones from 3.65); Mg has 8 or 9 neighbours at 3.19–3.78 Å (uncounted ones from 3.83, among them Mg).
Volume 36.67 Å³/atom. Energy +5.9 meV/atom.

S50, with 60 atoms in the cell that was calculated:
Cm; a 139.410, b 5.536, c 5.771, α 90.0, β 92.3, γ 90.0
Eu 2a 0.747 0.000 0.922
Eu 2a 0.646 0.500 0.824
Eu 2a 0.666 0.500 0.344
Eu 2a 0.727 0.000 0.403
Eu 2a 0.610 0.500 0.763
Eu 2a 0.706 0.500 0.383
Eu 2a 0.531 0.500 0.683
Eu 2a 0.686 0.500 0.864
Eu 2a 0.764 0.000 0.439
Eu 2a 0.502 0.500 0.669
Eu 2a 0.921 0.000 0.594
Eu 2a 0.942 0.000 0.115
Eu 2a 0.901 0.000 0.072
Eu 2a 0.982 0.500 0.656
Eu 2a 0.881 0.000 0.538
Eu 2a 0.962 0.000 0.635
Eu 2a 0.802 0.000 0.460
Eu 2a 0.782 0.000 0.954
Eu 2a 0.747 0.500 0.422
Eu 2a 0.645 0.000 0.327
Eu 2a 0.666 0.000 0.844
Eu 2a 0.628 0.000 0.816
Eu 2a 0.726 0.500 0.903
Eu 2a 0.611 0.000 0.301
Eu 2a 0.706 0.000 0.883
Eu 2a 0.531 0.000 0.224
Eu 2a 0.686 0.000 0.364
Eu 2a 0.502 0.000 0.182
Eu 2a 0.921 0.500 0.095
Eu 2a 0.942 0.500 0.615
Eu 2a 0.901 0.500 0.576
Eu 2a 0.982 0.000 0.154
Eu 2a 0.881 0.500 0.070
Eu 2a 0.962 0.500 0.135
Eu 2a 0.802 0.500 0.993
Eu 2a 0.782 0.500 0.460
Lu 2a 0.584 0.500 0.690
Lu 2a 0.558 0.500 0.665
Lu 2a 0.571 0.500 0.176
Lu 2a 0.854 0.000 0.463
Lu 2a 0.829 0.000 0.438
Lu 2a 0.841 0.000 0.949
Lu 2a 0.584 0.000 0.319
Lu 2a 0.558 0.000 0.295
Lu 2a 0.571 0.000 0.808
Lu 2a 0.854 0.500 0.092
Lu 2a 0.829 0.500 0.067
Lu 2a 0.841 0.500 0.580
Mg 2a 0.517 0.500 0.170
Mg 2a 0.628 0.500 0.301
Mg 2a 0.595 0.500 0.208
Mg 2a 0.547 0.500 0.162
Mg 2a 0.866 0.000 0.982
Mg 2a 0.817 0.000 0.935
Mg 2a 0.517 0.000 0.709
Mg 2a 0.595 0.000 0.821
Mg 2a 0.547 0.000 0.776
Mg 2a 0.764 0.500 0.940
Mg 2a 0.866 0.500 0.594
Mg 2a 0.817 0.500 0.547
Eu has 8 to 14 neighbours at 3.41–4.17 Å (uncounted ones from 3.81); Lu has 12 neighbours at 3.25–3.75 Å; Mg has 8 to 12 neighbours at 3.25–4.06 Å (uncounted ones from 3.55, among them Mg).
Volume 37.09 Å³/atom. Energy +5.9 meV/atom.

S51, with 60 atoms in the cell that was calculated:
Cm; a 71.340, b 3.871, c 15.850, α 90.0, β 93.5, γ 90.0
Eu 2a 0.285 0.000 0.573
Eu 2a 0.446 0.000 0.619
Eu 2a 0.405 0.500 0.983
Eu 2a 0.487 0.500 0.005
Eu 2a 0.324 0.500 0.960
Eu 2a 0.026 0.500 0.886
Eu 2a 0.365 0.000 0.596
Eu 2a 0.224 0.000 0.557
Eu 2a 0.167 0.000 0.542
Eu 2a 0.283 0.000 0.823
Eu 2a 0.446 0.000 0.869
Eu 2a 0.405 0.500 0.733
Eu 2a 0.486 0.500 0.753
Eu 2a 0.324 0.500 0.711
Eu 2a 0.028 0.500 0.639
Eu 2a 0.365 0.000 0.847
Eu 2a 0.227 0.000 0.805
Eu 2a 0.165 0.000 0.794
Eu 2a 0.284 0.000 0.074
Eu 2a 0.446 0.000 0.119
Eu 2a 0.405 0.500 0.483
Eu 2a 0.486 0.500 0.506
Eu 2a 0.325 0.500 0.459
Eu 2a 0.026 0.500 0.396
Eu 2a 0.365 0.000 0.096
Eu 2a 0.224 0.000 0.059
Eu 2a 0.170 0.000 0.037
Eu 2a 0.283 0.000 0.324
Eu 2a 0.446 0.000 0.369
Eu 2a 0.405 0.500 0.232
Eu 2a 0.487 0.500 0.256
Eu 2a 0.324 0.500 0.210
Eu 2a 0.027 0.500 0.144
Eu 2a 0.365 0.000 0.346
Eu 2a 0.226 0.000 0.309
Eu 2a 0.165 0.000 0.296
Lu 2a 0.085 0.500 0.886
Lu 2a 0.133 0.500 0.923
Lu 2a 0.110 0.000 0.547
Lu 2a 0.081 0.500 0.657
Lu 2a 0.113 0.000 0.767
Lu 2a 0.058 0.000 0.016
Lu 2a 0.084 0.500 0.399
Lu 2a 0.133 0.500 0.414
Lu 2a 0.105 0.000 0.045
Lu 2a 0.079 0.500 0.171
Lu 2a 0.137 0.500 0.146
Lu 2a 0.111 0.000 0.266
Mg 2a 0.254 0.500 0.946
Mg 2a 0.059 0.000 0.517
Mg 2a 0.197 0.500 0.913
Mg 2a 0.255 0.500 0.683
Mg 2a 0.057 0.000 0.778
Mg 2a 0.138 0.500 0.655
Mg 2a 0.195 0.500 0.682
Mg 2a 0.254 0.500 0.446
Mg 2a 0.195 0.500 0.419
Mg 2a 0.254 0.500 0.187
Mg 2a 0.056 0.000 0.286
Mg 2a 0.195 0.500 0.184
Eu has 12 to 14 neighbours at 3.41–4.39 Å; Lu has 11 to 14 neighbours at 3.18–4.17 Å (uncounted ones from 3.62); Mg has 8 or 9 neighbours at 3.18–3.83 Å (uncounted ones from 3.65, among them Mg).
Volume 36.40 Å³/atom. Energy +6.0 meV/atom.

S52, with 60 atoms in the cell that was calculated:
Ima2; a 5.521, b 5.796, c 139.584, α 90.0, β 90.0, γ 90.0
Eu 4b 0.250 0.769 0.271
Eu 4b 0.750 0.750 0.011
Eu 4b 0.250 0.250 0.401
Eu 4b 0.250 0.250 0.430
Eu 4b 0.250 0.752 0.381
Eu 4b 0.250 0.750 0.491
Eu 4b 0.250 0.267 0.361
Eu 4b 0.250 0.250 0.470
Eu 4b 0.250 0.750 0.450
Eu 4b 0.250 0.253 0.251
Eu 4b 0.750 0.750 0.170
Eu 4b 0.750 0.250 0.191
Eu 4b 0.750 0.252 0.150
Eu 4b 0.750 0.250 0.231
Eu 4b 0.750 0.767 0.130
Eu 4b 0.750 0.750 0.211
Eu 4b 0.750 0.766 0.051
Eu 4b 0.750 0.252 0.031
Lu 4b 0.250 0.317 0.334
Lu 4b 0.250 0.321 0.309
Lu 4b 0.250 0.820 0.322
Lu 4b 0.750 0.816 0.103
Lu 4b 0.750 0.816 0.078
Lu 4b 0.750 0.317 0.091
Mg 4b 0.250 0.809 0.346
Mg 4b 0.250 0.315 0.286
Mg 4b 0.250 0.828 0.297
Mg 4b 0.250 0.750 0.416
Mg 4b 0.750 0.309 0.115
Mg 4b 0.750 0.308 0.067
Eu has 12 or 13 neighbours at 3.35–4.17 Å; Lu has 12 neighbours at 3.25–3.75 Å; Mg has 8 to 12 neighbours at 3.23–3.81 Å (uncounted ones from 3.37).
Volume 37.22 Å³/atom. Energy +6.0 meV/atom.

S53, with 30 atoms in the cell that was calculated:
P4mm; a 3.942, b 3.942, c 70.767, α 90.0, β 90.0, γ 90.0
Eu 1a 0.000 0.000 0.512
Eu 1b 0.500 0.500 0.310
Eu 1a 0.000 0.000 0.350
Eu 1a 0.000 0.000 0.269
Eu 1b 0.500 0.500 0.471
Eu 1b 0.500 0.500 0.229
Eu 1a 0.000 0.000 0.431
Eu 1b 0.500 0.500 0.067
Eu 1b 0.500 0.500 0.390
Eu 1b 0.500 0.500 0.009
Eu 1a 0.000 0.000 0.829
Eu 1b 0.500 0.500 0.870
Eu 1b 0.500 0.500 0.951
Eu 1a 0.000 0.000 0.771
Eu 1a 0.000 0.000 0.910
Eu 1a 0.000 0.000 0.593
Eu 1b 0.500 0.500 0.552
Eu 1b 0.500 0.500 0.632
Lu 1b 0.500 0.500 0.175
Lu 1b 0.500 0.500 0.121
Lu 1a 0.000 0.000 0.148
Lu 1a 0.000 0.000 0.717
Lu 1a 0.000 0.000 0.664
Lu 1b 0.500 0.500 0.689
Mg 1a 0.000 0.000 0.038
Mg 1a 0.000 0.000 0.198
Mg 1a 0.000 0.000 0.098
Mg 1a 0.000 0.000 0.980
Mg 1b 0.500 0.500 0.800
Mg 1b 0.500 0.500 0.741
Eu has 12 to 14 neighbours at 3.46–4.14 Å; Lu has 12 to 14 neighbours at 3.25–4.06 Å (uncounted ones from 3.56); Mg has 8 or 9 neighbours at 3.25–3.62 Å.
Volume 36.66 Å³/atom. Energy +6.0 meV/atom.

S54, with 15 atoms in the cell that was calculated:
Cm; a 5.548, b 5.549, c 35.914, α 90.0, β 94.4, γ 90.0
Eu 2a 0.695 0.000 0.985
Eu 2a 0.532 0.000 0.664
Eu 2a 0.073 0.000 0.744
Eu 2a 0.991 0.000 0.583
Eu 2a 0.154 0.000 0.905
Eu 2a 0.451 0.000 0.503
Eu 2a 0.614 0.000 0.825
Eu 2a 0.293 0.000 0.182
Eu 2a 0.753 0.000 0.101
Lu 2a 0.398 0.000 0.396
Lu 2a 0.345 0.000 0.289
Lu 2a 0.872 0.000 0.342
Mg 2a 0.224 0.000 0.043
Mg 2a 0.921 0.000 0.443
Mg 2a 0.822 0.000 0.242
Eu has 12 or 13 neighbours at 3.46–4.16 Å; Lu has 12 or 14 neighbours at 3.24–3.92 Å (uncounted ones from 3.59); Mg has 8 or 9 neighbours at 3.24–3.59 Å.
Volume 36.75 Å³/atom. Energy +6.1 meV/atom.

S55, with 60 atoms in the cell that was calculated:
Cm; a 139.458, b 5.546, c 5.739, α 90.0, β 92.3, γ 90.0
Eu 2a 0.754 0.000 0.582
Eu 2a 0.652 0.500 0.475
Eu 2a 0.673 0.500 0.996
Eu 2a 0.632 0.500 0.956
Eu 2a 0.734 0.000 0.060
Eu 2a 0.612 0.500 0.450
Eu 2a 0.713 0.500 0.038
Eu 2a 0.534 0.500 0.378
Eu 2a 0.693 0.500 0.517
Eu 2a 0.505 0.500 0.335
Eu 2a 0.923 0.000 0.250
Eu 2a 0.944 0.000 0.770
Eu 2a 0.903 0.000 0.733
Eu 2a 0.984 0.500 0.308
Eu 2a 0.883 0.000 0.234
Eu 2a 0.964 0.000 0.289
Eu 2a 0.803 0.000 0.147
Eu 2a 0.783 0.000 0.613
Eu 2a 0.754 0.500 0.080
Eu 2a 0.652 0.000 0.975
Eu 2a 0.673 0.000 0.496
Eu 2a 0.632 0.000 0.452
Eu 2a 0.734 0.500 0.560
Eu 2a 0.612 0.000 0.917
Eu 2a 0.713 0.000 0.538
Eu 2a 0.534 0.000 0.835
Eu 2a 0.693 0.000 0.017
Eu 2a 0.505 0.000 0.822
Eu 2a 0.923 0.500 0.750
Eu 2a 0.944 0.500 0.270
Eu 2a 0.903 0.500 0.229
Eu 2a 0.984 0.000 0.809
Eu 2a 0.883 0.500 0.694
Eu 2a 0.964 0.500 0.789
Eu 2a 0.803 0.500 0.614
Eu 2a 0.783 0.500 0.107
Lu 2a 0.585 0.500 0.480
Lu 2a 0.560 0.500 0.455
Lu 2a 0.573 0.500 0.974
Lu 2a 0.867 0.000 0.758
Lu 2a 0.855 0.000 0.252
Lu 2a 0.830 0.000 0.220
Lu 2a 0.843 0.000 0.736
Lu 2a 0.585 0.000 0.856
Lu 2a 0.560 0.000 0.830
Lu 2a 0.855 0.500 0.618
Lu 2a 0.830 0.500 0.594
Lu 2a 0.843 0.500 0.103
Mg 2a 0.519 0.500 0.863
Mg 2a 0.597 0.500 0.975
Mg 2a 0.549 0.500 0.928
Mg 2a 0.768 0.000 0.099
Mg 2a 0.818 0.000 0.700
Mg 2a 0.519 0.000 0.323
Mg 2a 0.597 0.000 0.370
Mg 2a 0.573 0.000 0.342
Mg 2a 0.549 0.000 0.322
Mg 2a 0.768 0.500 0.593
Mg 2a 0.867 0.500 0.140
Mg 2a 0.818 0.500 0.091
Eu has 12 to 14 neighbours at 3.38–4.17 Å (uncounted ones from 3.81); Lu has 9 or 12 neighbours at 3.20–3.90 Å (uncounted ones from 3.54); Mg has 8 to 12 neighbours at 3.20–3.81 Å (uncounted ones from 3.57).
Volume 36.96 Å³/atom. Energy +6.1 meV/atom.

S56, with 60 atoms in the cell that was calculated:
P1; a 3.862, b 7.856, c 72.364, α 92.8, β 90.0, γ 90.0
Eu 0.852 0.659 0.486
Eu 0.358 0.500 0.687
Eu 0.856 0.732 0.647
Eu 0.859 0.767 0.728
Eu 0.352 0.428 0.526
Eu 0.360 0.539 0.769
Eu 0.853 0.696 0.567
Eu 0.361 0.637 0.930
Eu 0.355 0.464 0.607
Eu 0.359 0.668 0.985
Eu 0.852 0.498 0.160
Eu 0.354 0.228 0.120
Eu 0.351 0.267 0.201
Eu 0.358 0.192 0.041
Eu 0.850 0.569 0.298
Eu 0.850 0.534 0.241
Eu 0.856 0.461 0.080
Eu 0.851 0.625 0.406
Eu 0.351 0.390 0.446
Eu 0.852 0.159 0.486
Eu 0.358 0.001 0.688
Eu 0.856 0.232 0.647
Eu 0.859 0.269 0.728
Eu 0.352 0.927 0.526
Eu 0.360 0.033 0.768
Eu 0.853 0.196 0.567
Eu 0.361 0.145 0.929
Eu 0.355 0.964 0.607
Eu 0.852 0.998 0.160
Eu 0.354 0.729 0.120
Eu 0.351 0.767 0.201
Eu 0.358 0.690 0.039
Eu 0.850 0.037 0.241
Eu 0.856 0.958 0.080
Eu 0.851 0.120 0.405
Eu 0.351 0.891 0.446
Lu 0.361 0.546 0.819
Lu 0.361 0.632 0.879
Lu 0.861 0.807 0.847
Lu 0.850 0.579 0.350
Lu 0.350 0.295 0.324
Lu 0.361 0.090 0.825
Lu 0.361 0.087 0.873
Lu 0.861 0.370 0.851
Lu 0.360 0.164 0.984
Lu 0.850 0.054 0.294
Lu 0.850 0.109 0.355
Lu 0.350 0.859 0.326
Mg 0.860 0.918 0.959
Mg 0.861 0.821 0.800
Mg 0.861 0.890 0.901
Mg 0.859 0.406 0.010
Mg 0.350 0.296 0.271
Mg 0.350 0.372 0.377
Mg 0.860 0.390 0.959
Mg 0.861 0.284 0.797
Mg 0.861 0.360 0.898
Mg 0.859 0.949 0.011
Mg 0.350 0.802 0.270
Mg 0.350 0.842 0.375
Eu has 12 to 14 neighbours at 3.39–4.13 Å; Lu has 11 to 14 neighbours at 3.19–4.13 Å (uncounted ones from 3.81); Mg has 8 or 9 neighbours at 3.19–3.83 Å (uncounted ones from 3.59, among them Mg).
Volume 36.55 Å³/atom. Energy +6.1 meV/atom.

S57, with 30 atoms in the cell that was calculated:
Cm; a 70.431, b 3.909, c 7.980, α 90.0, β 93.5, γ 90.0
Eu 2a 0.783 0.000 0.397
Eu 2a 0.824 0.500 0.170
Eu 2a 0.725 0.000 0.368
Eu 2a 0.905 0.500 0.214
Eu 2a 0.946 0.000 0.487
Eu 2a 0.865 0.000 0.442
Eu 2a 0.528 0.500 0.524
Eu 2a 0.986 0.500 0.262
Eu 2a 0.666 0.000 0.331
Eu 2a 0.783 0.000 0.898
Eu 2a 0.824 0.500 0.670
Eu 2a 0.725 0.000 0.865
Eu 2a 0.905 0.500 0.715
Eu 2a 0.946 0.000 0.985
Eu 2a 0.865 0.000 0.942
Eu 2a 0.525 0.500 0.035
Eu 2a 0.987 0.500 0.755
Eu 2a 0.666 0.000 0.838
Lu 2a 0.561 0.000 0.269
Lu 2a 0.610 0.000 0.335
Lu 2a 0.588 0.500 0.033
Lu 2a 0.558 0.000 0.819
Lu 2a 0.613 0.000 0.783
Lu 2a 0.581 0.500 0.568
Mg 2a 0.754 0.500 0.133
Mg 2a 0.696 0.500 0.099
Mg 2a 0.635 0.500 0.076
Mg 2a 0.754 0.500 0.630
Mg 2a 0.695 0.500 0.602
Mg 2a 0.638 0.500 0.563
Eu has 12 to 14 neighbours at 3.43–4.14 Å; Lu has 12 or 13 neighbours at 3.21–3.94 Å (uncounted ones from 3.96); Mg has 8 or 9 neighbours at 3.21–3.57 Å.
Volume 36.55 Å³/atom. Energy +6.3 meV/atom.

S58, with 60 atoms in the cell that was calculated:
P1; a 3.852, b 7.841, c 72.611, α 87.2, β 90.0, γ 90.0
Eu 0.988 0.024 0.034
Eu 0.489 0.754 0.074
Eu 0.993 0.775 0.496
Eu 0.492 0.717 0.155
Eu 0.992 0.949 0.195
Eu 0.990 0.985 0.115
Eu 0.993 0.908 0.276
Eu 0.493 0.681 0.235
Eu 0.993 0.808 0.436
Eu 0.988 0.520 0.034
Eu 0.489 0.254 0.075
Eu 0.993 0.277 0.495
Eu 0.490 0.217 0.155
Eu 0.992 0.448 0.195
Eu 0.990 0.486 0.115
Eu 0.993 0.414 0.275
Eu 0.493 0.179 0.235
Eu 0.993 0.299 0.438
Eu 0.492 0.009 0.535
Eu 0.992 0.739 0.575
Eu 0.488 0.790 0.995
Eu 0.990 0.703 0.656
Eu 0.490 0.934 0.696
Eu 0.491 0.971 0.616
Eu 0.489 0.900 0.776
Eu 0.989 0.666 0.736
Eu 0.488 0.845 0.884
Eu 0.493 0.506 0.535
Eu 0.992 0.239 0.576
Eu 0.488 0.290 0.993
Eu 0.990 0.203 0.656
Eu 0.490 0.435 0.696
Eu 0.491 0.471 0.616
Eu 0.489 0.396 0.777
Eu 0.989 0.167 0.736
Eu 0.488 0.316 0.940
Lu 0.993 0.901 0.326
Lu 0.993 0.813 0.386
Lu 0.493 0.639 0.354
Lu 0.993 0.356 0.332
Lu 0.993 0.358 0.380
Lu 0.493 0.075 0.358
Lu 0.488 0.857 0.832
Lu 0.988 0.571 0.858
Lu 0.488 0.813 0.938
Lu 0.488 0.383 0.827
Lu 0.488 0.332 0.889
Lu 0.988 0.137 0.856
Mg 0.493 0.625 0.307
Mg 0.493 0.549 0.466
Mg 0.493 0.550 0.409
Mg 0.493 0.164 0.304
Mg 0.493 0.030 0.466
Mg 0.493 0.089 0.406
Mg 0.988 0.649 0.806
Mg 0.988 0.579 0.965
Mg 0.988 0.584 0.912
Mg 0.988 0.117 0.808
Mg 0.988 0.027 0.964
Mg 0.988 0.068 0.913
Eu has 12 to 14 neighbours at 3.38–4.33 Å; Lu has 11 to 14 neighbours at 3.19–4.17 Å (uncounted ones from 3.80); Mg has 8 or 9 neighbours at 3.19–3.93 Å (uncounted ones from 3.52, among them Mg).
Volume 36.50 Å³/atom. Energy +6.3 meV/atom.

S59, with 15 atoms in the cell that was calculated:
Cm; a 5.553, b 5.553, c 35.871, α 90.0, β 94.4, γ 90.0
Eu 2a 0.834 0.000 0.033
Eu 2a 0.156 0.000 0.676
Eu 2a 0.696 0.000 0.756
Eu 2a 0.076 0.000 0.515
Eu 2a 0.776 0.000 0.917
Eu 2a 0.616 0.000 0.595
Eu 2a 0.236 0.000 0.837
Eu 2a 0.916 0.000 0.194
Eu 2a 0.375 0.000 0.113
Lu 2a 0.023 0.000 0.408
Lu 2a 0.969 0.000 0.301
Lu 2a 0.496 0.000 0.354
Mg 2a 0.305 0.000 0.975
Mg 2a 0.546 0.000 0.454
Mg 2a 0.446 0.000 0.254
Eu has 12 or 13 neighbours at 3.46–4.14 Å; Lu has 12 or 14 neighbours at 3.24–3.93 Å (uncounted ones from 3.58); Mg has 8 or 9 neighbours at 3.24–3.58 Å.
Volume 36.76 Å³/atom. Energy +6.3 meV/atom.

S60, with 60 atoms in the cell that was calculated:
Pm; a 7.891, b 3.855, c 72.315, α 90.0, β 92.8, γ 90.0
Eu 1b 0.676 0.500 0.486
Eu 1a 0.516 0.000 0.687
Eu 1b 0.749 0.500 0.647
Eu 1b 0.784 0.500 0.727
Eu 1a 0.444 0.000 0.526
Eu 1a 0.555 0.000 0.768
Eu 1b 0.712 0.500 0.567
Eu 1a 0.633 0.000 0.927
Eu 1a 0.480 0.000 0.607
Eu 1a 0.658 0.000 0.982
Eu 1b 0.489 0.500 0.162
Eu 1a 0.221 0.000 0.122
Eu 1a 0.253 0.000 0.202
Eu 1a 0.184 0.000 0.041
Eu 1b 0.523 0.500 0.240
Eu 1b 0.451 0.500 0.081
Eu 1b 0.646 0.500 0.406
Eu 1a 0.408 0.000 0.446
Eu 1b 0.177 0.500 0.486
Eu 1a 0.017 0.000 0.687
Eu 1b 0.248 0.500 0.647
Eu 1b 0.285 0.500 0.727
Eu 1a 0.944 0.000 0.526
Eu 1a 0.051 0.000 0.767
Eu 1b 0.212 0.500 0.567
Eu 1a 0.131 0.000 0.924
Eu 1a 0.980 0.000 0.607
Eu 1a 0.159 0.000 0.985
Eu 1b 0.989 0.500 0.162
Eu 1a 0.721 0.000 0.121
Eu 1a 0.759 0.000 0.202
Eu 1a 0.685 0.000 0.042
Eu 1b 0.024 0.500 0.243
Eu 1b 0.954 0.500 0.082
Eu 1b 0.138 0.500 0.405
Eu 1a 0.910 0.000 0.446
Lu 1a 0.570 0.000 0.819
Lu 1b 0.819 0.500 0.847
Lu 1a 0.316 0.000 0.275
Lu 1b 0.592 0.500 0.301
Lu 1b 0.584 0.500 0.350
Lu 1a 0.302 0.000 0.322
Lu 1a 0.093 0.000 0.823
Lu 1a 0.105 0.000 0.872
Lu 1b 0.374 0.500 0.849
Lu 1b 0.027 0.500 0.294
Lu 1b 0.137 0.500 0.355
Lu 1a 0.872 0.000 0.327
Mg 1b 0.914 0.500 0.955
Mg 1b 0.832 0.500 0.799
Mg 1a 0.614 0.000 0.875
Mg 1b 0.854 0.500 0.895
Mg 1b 0.435 0.500 0.012
Mg 1a 0.393 0.000 0.377
Mg 1b 0.377 0.500 0.954
Mg 1b 0.305 0.500 0.797
Mg 1b 0.383 0.500 0.895
Mg 1b 0.908 0.500 0.012
Mg 1a 0.763 0.000 0.271
Mg 1a 0.859 0.000 0.374
Eu has 12 to 14 neighbours at 3.41–4.41 Å (uncounted ones from 4.42); Lu has 11 to 13 neighbours at 3.19–4.10 Å (uncounted ones from 3.54); Mg has 8 or 9 neighbours at 3.04–3.78 Å (uncounted ones from 3.65).
Volume 36.62 Å³/atom. Energy +6.3 meV/atom.

S61, with 60 atoms in the cell that was calculated:
P1; a 3.865, b 7.891, c 71.887, α 93.0, β 90.0, γ 90.0
Eu 0.002 0.938 0.964
Eu 0.501 0.171 0.924
Eu 0.000 0.723 0.507
Eu 0.501 0.133 0.843
Eu 0.000 0.863 0.803
Eu 0.001 0.902 0.884
Eu 0.999 0.822 0.722
Eu 0.499 0.093 0.762
Eu 0.000 0.747 0.565
Eu 0.002 0.441 0.964
Eu 0.501 0.671 0.924
Eu 0.000 0.221 0.507
Eu 0.500 0.632 0.843
Eu 0.000 0.363 0.803
Eu 0.001 0.402 0.884
Eu 0.999 0.326 0.722
Eu 0.500 0.594 0.763
Eu 0.000 0.253 0.566
Eu 0.500 0.453 0.467
Eu 0.001 0.683 0.427
Eu 0.503 0.208 0.004
Eu 0.001 0.646 0.346
Eu 0.502 0.377 0.306
Eu 0.501 0.415 0.386
Eu 0.504 0.342 0.226
Eu 0.003 0.612 0.265
Eu 0.504 0.272 0.115
Eu 0.500 0.953 0.467
Eu 0.001 0.184 0.427
Eu 0.503 0.707 0.006
Eu 0.001 0.146 0.346
Eu 0.502 0.878 0.306
Eu 0.501 0.914 0.386
Eu 0.503 0.840 0.224
Eu 0.003 0.107 0.265
Eu 0.503 0.736 0.059
Lu 0.999 0.813 0.669
Lu 0.999 0.791 0.619
Lu 0.999 0.285 0.669
Lu 0.999 0.260 0.619
Lu 0.499 0.537 0.644
Lu 0.004 0.550 0.192
Lu 0.504 0.272 0.166
Lu 0.004 0.566 0.145
Lu 0.503 0.228 0.061
Lu 0.504 0.836 0.173
Lu 0.504 0.743 0.111
Lu 0.004 0.991 0.140
Mg 0.499 0.061 0.694
Mg 0.499 0.037 0.644
Mg 0.500 0.987 0.537
Mg 0.499 0.013 0.594
Mg 0.499 0.560 0.691
Mg 0.500 0.486 0.536
Mg 0.499 0.515 0.596
Mg 0.003 0.445 0.035
Mg 0.003 0.487 0.085
Mg 0.004 0.098 0.196
Mg 0.003 0.996 0.034
Mg 0.003 0.001 0.088
Eu has 12 to 14 neighbours at 3.37–4.19 Å; Lu has 11 to 14 neighbours at 3.22–4.17 Å (uncounted ones from 3.60); Mg has 8 or 9 neighbours at 3.22–3.78 Å (uncounted ones from 3.54, among them Mg).
Volume 36.49 Å³/atom. Energy +6.4 meV/atom.

S62, with 60 atoms in the cell that was calculated:
P1; a 5.536, b 5.772, c 69.780, α 87.6, β 87.7, γ 90.0
Eu 0.251 0.083 0.493
Eu 0.846 0.180 0.302
Eu 0.828 0.662 0.337
Eu 0.866 0.702 0.261
Eu 0.271 0.603 0.453
Eu 0.887 0.237 0.221
Eu 0.791 0.624 0.412
Eu 0.968 0.320 0.062
Eu 0.811 0.144 0.372
Eu 0.234 0.566 0.528
Eu 0.997 0.335 0.004
Eu 0.080 0.408 0.842
Eu 0.060 0.887 0.883
Eu 0.100 0.930 0.802
Eu 0.518 0.347 0.964
Eu 0.121 0.464 0.762
Eu 0.039 0.368 0.923
Eu 0.198 0.542 0.603
Eu 0.217 0.049 0.563
Eu 0.751 0.583 0.493
Eu 0.346 0.680 0.301
Eu 0.366 0.198 0.261
Eu 0.771 0.103 0.453
Eu 0.387 0.704 0.221
Eu 0.291 0.123 0.413
Eu 0.468 0.779 0.062
Eu 0.311 0.644 0.372
Eu 0.497 0.822 0.004
Eu 0.580 0.907 0.842
Eu 0.560 0.387 0.883
Eu 0.600 0.425 0.802
Eu 0.018 0.849 0.964
Eu 0.621 0.931 0.762
Eu 0.539 0.868 0.923
Eu 0.698 0.009 0.604
Eu 0.717 0.544 0.564
Lu 0.914 0.312 0.167
Lu 0.940 0.337 0.116
Lu 0.927 0.826 0.142
Lu 0.147 0.539 0.708
Lu 0.172 0.564 0.657
Lu 0.159 0.052 0.683
Lu 0.414 0.683 0.167
Lu 0.440 0.708 0.116
Lu 0.427 0.194 0.142
Lu 0.647 0.910 0.708
Lu 0.672 0.935 0.657
Lu 0.659 0.422 0.683
Mg 0.982 0.833 0.033
Mg 0.903 0.792 0.190
Mg 0.952 0.841 0.093
Mg 0.136 0.019 0.731
Mg 0.183 0.068 0.635
Mg 0.482 0.294 0.033
Mg 0.328 0.162 0.337
Mg 0.403 0.180 0.190
Mg 0.452 0.227 0.093
Mg 0.734 0.064 0.528
Mg 0.636 0.407 0.731
Mg 0.683 0.455 0.634
Eu has 8 to 14 neighbours at 3.41–4.17 Å (uncounted ones from 3.81); Lu has 12 neighbours at 3.25–3.76 Å; Mg has 8 to 12 neighbours at 3.25–4.00 Å (uncounted ones from 3.55, among them Mg).
Volume 37.10 Å³/atom. Energy +6.4 meV/atom.

S63, with 60 atoms in the cell that was calculated:
Pm; a 5.773, b 5.541, c 69.556, α 90.0, β 90.1, γ 90.0
Eu 1a 0.752 0.000 0.967
Eu 1b 0.748 0.500 0.618
Eu 1a 0.748 0.000 0.578
Eu 1a 0.751 0.000 0.658
Eu 1b 0.752 0.500 0.008
Eu 1b 0.732 0.500 0.699
Eu 1b 0.748 0.500 0.537
Eu 1b 0.733 0.500 0.857
Eu 1a 0.752 0.000 0.898
Eu 1a 0.252 0.000 0.932
Eu 1b 0.252 0.500 0.968
Eu 1a 0.248 0.000 0.618
Eu 1b 0.248 0.500 0.578
Eu 1b 0.246 0.500 0.658
Eu 1a 0.252 0.000 0.008
Eu 1a 0.265 0.000 0.699
Eu 1a 0.248 0.000 0.537
Eu 1a 0.266 0.000 0.857
Eu 1b 0.247 0.500 0.897
Eu 1b 0.748 0.500 0.456
Eu 1a 0.753 0.000 0.129
Eu 1b 0.754 0.500 0.089
Eu 1b 0.762 0.500 0.164
Eu 1a 0.748 0.000 0.497
Eu 1a 0.726 0.000 0.199
Eu 1a 0.753 0.000 0.048
Eu 1a 0.730 0.000 0.357
Eu 1b 0.750 0.500 0.398
Eu 1a 0.246 0.000 0.456
Eu 1b 0.256 0.500 0.129
Eu 1a 0.254 0.000 0.089
Eu 1b 0.248 0.500 0.497
Eu 1b 0.264 0.500 0.199
Eu 1b 0.253 0.500 0.048
Eu 1b 0.263 0.500 0.357
Eu 1a 0.244 0.000 0.398
Lu 1b 0.684 0.500 0.753
Lu 1b 0.685 0.500 0.803
Lu 1a 0.815 0.000 0.778
Lu 1a 0.314 0.000 0.753
Lu 1a 0.314 0.000 0.803
Lu 1b 0.184 0.500 0.778
Lu 1a 0.680 0.000 0.253
Lu 1a 0.681 0.000 0.304
Lu 1b 0.811 0.500 0.278
Lu 1b 0.309 0.500 0.253
Lu 1b 0.310 0.500 0.304
Lu 1a 0.180 0.000 0.278
Mg 1b 0.751 0.500 0.932
Mg 1a 0.805 0.000 0.730
Mg 1a 0.806 0.000 0.826
Mg 1b 0.193 0.500 0.730
Mg 1b 0.194 0.500 0.826
Mg 1a 0.744 0.000 0.427
Mg 1b 0.800 0.500 0.229
Mg 1b 0.802 0.500 0.326
Mg 1b 0.250 0.500 0.427
Mg 1a 0.247 0.000 0.164
Mg 1a 0.187 0.000 0.230
Mg 1a 0.190 0.000 0.327
Eu has 8 to 13 neighbours at 3.41–4.16 Å (uncounted ones from 3.81); Lu has 12 neighbours at 3.25–3.75 Å; Mg has 8 to 12 neighbours at 3.25–4.06 Å (uncounted ones from 3.56, among them Mg).
Volume 37.08 Å³/atom. Energy +6.4 meV/atom.

S64, with 30 atoms in the cell that was calculated:
Cm; a 71.338, b 3.885, c 7.924, α 90.0, β 93.2, γ 90.0
Eu 2a 0.315 0.000 0.649
Eu 2a 0.476 0.000 0.730
Eu 2a 0.436 0.500 0.960
Eu 2a 0.017 0.000 0.500
Eu 2a 0.355 0.500 0.919
Eu 2a 0.056 0.500 0.774
Eu 2a 0.395 0.000 0.690
Eu 2a 0.216 0.500 0.850
Eu 2a 0.256 0.000 0.620
Eu 2a 0.315 0.000 0.149
Eu 2a 0.476 0.000 0.231
Eu 2a 0.436 0.500 0.460
Eu 2a 0.016 0.000 0.000
Eu 2a 0.355 0.500 0.419
Eu 2a 0.056 0.500 0.266
Eu 2a 0.395 0.000 0.189
Eu 2a 0.216 0.500 0.350
Eu 2a 0.256 0.000 0.120
Lu 2a 0.088 0.000 0.536
Lu 2a 0.112 0.500 0.825
Lu 2a 0.163 0.500 0.822
Lu 2a 0.135 0.000 0.560
Lu 2a 0.112 0.500 0.271
Lu 2a 0.163 0.500 0.325
Mg 2a 0.285 0.500 0.885
Mg 2a 0.186 0.000 0.585
Mg 2a 0.285 0.500 0.384
Mg 2a 0.086 0.000 0.035
Mg 2a 0.139 0.000 0.061
Mg 2a 0.186 0.000 0.085
Eu has 12 or 13 neighbours at 3.46–4.16 Å; Lu has 11 to 14 neighbours at 3.23–3.99 Å (uncounted ones from 3.61); Mg has 8 or 9 neighbours at 3.23–3.61 Å (uncounted ones from 3.37, among them Mg).
Volume 36.55 Å³/atom. Energy +6.5 meV/atom.

The lowest state's formation energy from the elements is -0.005 eV per atom. It lies at +33.1 meV/atom against the lowest mixture of the competing phases that were tried. At 0 K in this potential, Eu3LuMg is unstable against decomposition into EuMg2, Eu and Lu. In this potential, at 100, 200, 300, 450, 600, 750 and 900 K Eu3LuMg is unstable, and would split into Eu, EuMg2 and Lu.
